# The study of a defect in HSE06 for F1-1: Ca3Sc2P4O16

Its self-consistent runs, the preliminary ones and those for corrections included. Energies and band edges depend on the cutoff and k-points, and different programs and functionals share no zero. A gap that is reported also takes in k-points off these meshes
| Program | Functional | Cutoff (eV) | Cell | Å³/atom | k-points | Energy (eV) | Band edges on its mesh (eV) | Pressure (GPa) | Largest force (eV/Å) |
| --- | --- | --- | --- | --- | --- | --- | --- | --- | --- |
| Our DFT code | r2scan+rvv10 | 500 | Ca6Sc4P8O32 | 12.621 | 10 | −43813.46062 | 4.8221 9.8444 | 0.367 | 0.0833 |
| Our DFT code | r2scan+rvv10 | 500 | Ca6Sc4P8O32 | 12.652 | 10 | −43813.46331 | 4.7976 9.8085 | −0.000 | 0.0037 |
| Our DFT code | r2scan+rvv10 | 500 | Ca6Sc4P8O32 | 12.652 | 38 | −43813.46349 | 4.7984 9.8081 | −0.000 | 0.0038 |
| Our DFT code | r2scan (the frozen core as stored) | 500 | Ca6Sc4P8O32 | 12.652 | 10 | −43833.65210 | 4.8078 9.8180 | 0.813 | 0.0870 |
| Our DFT code | r2scan (the frozen core as stored) | 500 | Ca6Sc4P8O32 | 12.652 | 38 | −43833.65227 | 4.8086 9.8177 | 0.814 | 0.0870 |
| Our DFT code | r2scan (the frozen core as stored) | 500 | Ca6Sc4P8O32 | 12.652 | 38 | −43833.65227 | 4.8086 9.8177 |  |  |
| Our DFT code | hse06 (the frozen core as stored) | 500 | Ca6Sc4P8O32 | 12.652 | 6 | −43719.63850 | 4.0229 10.4968 |  |  |
| Our DFT code | r2scan (the frozen core as stored) | 500 | Ca6Sc4P8O32 | 12.652 | 16 | −43833.65229 | 4.8037 9.8167 | 0.813 | 0.0870 |
| VASP | r2scan | 420 | Ca6Sc4P8O32 | 12.652 | 16 | −508.50855 |  | −1.677 | 0.2840 |
| VASP | r2scan+rvv10 | 420 | Ca6Sc4P8O32 | 12.652 | 16 | −499.00305 |  | −2.586 | 0.2350 |
| Our DFT code | r2scan | 500 | Ca6Sc4P8O32 | 12.652 | 10 | −43833.68879 | 4.8114 9.8227 | 0.928 | 0.0632 |
| Our DFT code | r2scan | 500 | Ca6Sc4P8O32 | 12.652 | 38 | −43833.68897 | 4.8121 9.8224 | 0.928 | 0.0632 |
| Our DFT code | r2scan | 500 | Ca6Sc4P8O32 | 12.652 | 10 | −43833.68879 | 4.8114 9.8227 |  |  |

Its other runs
| Program | Run | Functional | Cutoff or basis | Atoms | k-mesh | Charge | Energy (eV) | Levels round the gap (eV) |
| --- | --- | --- | --- | --- | --- | --- | --- | --- |
| VASP | supercell | pbesol | 300 eV | 100 | one point |  | −794.13765 | 1.981 1.995 6.537 6.582 |
| VASP | supercell | pbesol | 300 eV | 99 | one point | +2 | −792.43157 | 1.948 2.072 6.521 6.627 |
| VASP | supercell | pbesol | 300 eV | 99 | one point | +2 | −791.82360 | 1.925 1.945 6.579 6.613 |
| VASP | supercell | pbesol | 300 eV | 99 | one point | +2 | −791.52209 | 2.095 2.179 4.917 5.429 |
| VASP | supercell | pbesol | 300 eV | 99 | one point |  | −784.21068 | 2.073 3.211 6.328 6.435 |
| VASP | supercell | pbesol | 300 eV | 99 | one point | -2 | −770.97836 | 2.947 6.674 6.703 6.750 |
| VASP | supercell | pbesol | 300 eV | 99 | one point |  | −778.91303 | 2.022 6.859 6.869 6.910 |
| VASP | supercell | pbesol | 300 eV | 99 | one point | -1 | −777.74841 | 3.129 6.546 6.562 6.636; 2.061 3.181 6.747 6.797 |
| VASP | supercell | pbesol | 300 eV | 99 | one point | -1 | −777.76198 | 2.971 6.427 6.489 6.537; 2.107 3.075 6.568 6.620 |
| VASP | supercell | pbesol | 300 eV | 99 | one point | -1 | −777.75396 | 3.063 6.517 6.538 6.609; 2.077 3.126 6.704 6.758 |
| VASP | supercell | pbesol | 300 eV | 99 | one point | +1 | −785.83240 | 2.026 6.598 6.616 6.694; 1.928 2.027 6.720 6.763 |
| VASP | supercell | pbesol | 300 eV | 99 | one point | +1 | −787.84654 | 2.022 2.990 6.434 6.506; 1.990 2.023 4.305 6.454 |
| VASP | supercell | pbesol | 300 eV | 99 | one point | +1 | −785.83216 | 2.026 6.590 6.614 6.694; 1.922 2.027 6.714 6.767 |
| VASP | supercell | r2scan+rvv10 | 420 eV | 100 | one point |  | −998.09312 | 1.306 1.310 6.340 6.381 |
| VASP | supercell | r2scan+rvv10 | 420 eV | 99 | one point | +2 | −994.30965 | 1.305 1.423 6.337 6.345 |
| VASP | supercell | r2scan+rvv10 | 420 eV | 99 | one point |  | −987.08019 | 1.385 2.756 6.090 6.221 |
| VASP | supercell | r2scan+rvv10 | 420 eV | 99 | one point | -2 | −974.24524 | 2.495 6.479 6.503 6.557 |
| VASP | supercell | r2scan+rvv10 | 420 eV | 99 | one point | -1 | −980.92892 | 2.693 6.204 6.224 6.293; 1.384 2.788 6.442 6.488 |
| VASP | supercell | r2scan+rvv10 | 420 eV | 99 | one point | +1 | −990.46791 | 1.383 2.233 6.136 6.230; 1.364 1.383 4.446 6.153 |
| VASP | supercell | pbesol | 300 eV | 100 | one point |  | −794.13597 | 1.965 1.993 6.537 6.580 |
| VASP | supercell | hse06 | 420 eV | 99 | one point | +2 | −936.86982 | 0.504 0.620 6.932 7.006 |
| VASP | supercell | hse06 | 420 eV | 100 | one point |  | −941.39570 | 0.514 0.515 6.991 7.036 |
| VASP | supercell | hse06 | 420 eV | 99 | one point | +1 | −932.66465 | 0.587 1.706 6.749 6.788; 0.568 0.587 4.740 6.766 |
| VASP | supercell | hse06 | 420 eV | 99 | one point |  | −929.23875 | 0.625 2.264 6.703 6.820 |
| VASP | supercell | hse06 | 420 eV | 99 | one point | -1 | −922.87144 | 2.512 6.295 6.623 6.678; 0.753 2.629 6.634 6.684 |
